# Charges and bonding: K2CrPdO5, polymorph S10

Calculated with VASP (r²SCAN+rVV10, r²SCAN and HSE06).

The nominal charges in K2CrPdO5 are K +1, Cr +6, Pd +2 and O -2.

Charges and bonding of K2CrPdO5 in polymorph S10
Structure: S10 (P1), 36 atoms
Method: Bader basins of the density in r²SCAN with rVV10, by critic2

Bader charges (e) and basin volumes (Å³), as each element's mean (± is the change with lighter settings and to HSE06, and at least 0.01)
K: +0.88 ± 0.01, nominal charge +1, volume 20.6, sites from +0.86 to +0.88
Cr: +2.11 ± 0.05, nominal charge +6, volume 7.6
Pd: +0.78 ± 0.03, nominal charge +2, volume 18.9, sites from +0.68 to +0.86
O: -0.93 ± 0.02, nominal charge -2, volume 17.0, sites from -0.98 to -0.88
Nominal charges are assumed with the formula, for every polymorph alike, and need not be this structure's oxidation states

Hirshfeld charges (e), as each element's mean
K +0.30, Cr +0.69, Pd +0.42, O -0.34

Least density on the line between neighbours (e/Å³), as a mean, with their mean distance and the ELF there
Cr–O: 1.61 at 1.65 Å, ELF 0.35
Pd–O: 0.73 at 2.02 Å, ELF 0.22
Pd–Pd: 0.28 at 2.74 Å, ELF 0.10
K–O: 0.09 at 2.84 Å, ELF 0.03
K–Pd: 0.06 at 3.39 Å, ELF 0.02
K–K: 0.01 at 3.83 Å, ELF 0.00

Range of the smooth density's electrostatic energy at the nuclei, among each element's sites (eV; not core levels: no exchange, correlation or one-centre terms)
K 0.84, Cr 0.23, Pd 0.28, O 0.59

Wall time and hardware
Rough PBE steps, only to start the orbitals (for the charges), in VASP at 600 eV, 36 atoms of S10 (P1), 14 k-points, 194 bands: 402 s on 16 CPU cores (AMD EPYC)
r²SCAN+rVV10, self-consistent (for the charges), in VASP at 600 eV, 36 atoms of S10 (P1), 14 k-points, 194 bands: 672 s on 16 CPU cores (AMD EPYC)
r²SCAN+rVV10, ELF of converged orbitals (for the charges), in VASP at 600 eV, 36 atoms of S10 (P1), 14 k-points, 196 bands: 13 s on 16 CPU cores (AMD EPYC)
Rough PBE steps, only to start the orbitals (for the charges' error bars), in VASP at 500 eV, 36 atoms of S10 (P1), 4 k-points, 196 bands: 72 s on 16 CPU cores (Intel(R) Xeon(R) Processor)
r²SCAN, self-consistent (for the charges' error bars), in VASP at 500 eV, 36 atoms of S10 (P1), 4 k-points, 196 bands: 94 s on 16 CPU cores (Intel(R) Xeon(R) Processor)
HSE06, self-consistent from converged r²SCAN orbitals (for the charges' error bars), in VASP at 500 eV, 36 atoms of S10 (P1), 4 k-points, 188 bands: 2104 s on 16 CPU cores (Intel(R) Xeon(R) Processor)
Bader basins in critic2, 36 atoms of S10 (P1), grid 80×120×200: 7.5 s with 16 CPU threads (AMD EPYC)
Hirshfeld charges in critic2, 36 atoms of S10 (P1), grid 80×120×200: 19.9 s with 16 CPU threads (AMD EPYC)
